# A search for the first reaction for S1: Ba5Mg4Br18

Its self-consistent runs, the preliminary ones and those for corrections included. Energies and band edges depend on the cutoff and k-points, and different programs and functionals share no zero
| Program | Functional | Cutoff (eV) | Cell | Å³/atom | k-points | Energy (eV) | Pressure (GPa) | Largest force (eV/Å) |
| --- | --- | --- | --- | --- | --- | --- | --- | --- |
| VASP | r2scan+rvv10 (spin) | 500 | Ba4Br8 | 34.482 | 6 | −244.60674 |  | 0.0300 |
| VASP | r2scan+rvv10 | 600 | Ba4Br8 | 33.643 | 6 | −244.63729 | 0.013 | 0.0059 |
| VASP | r2scan+rvv10 | 600 | Ba4Br8 | 33.643 | 16 | −244.64337 | 0.022 | 0.0074 |
| VASP | r2scan+rvv10 (spin) | 500 | Mg1Br2 | 27.920 | 12 | −35.28991 |  | 0.0003 |
| VASP | r2scan+rvv10 | 600 | Mg1Br2 | 26.528 | 9 | −35.29247 | −0.004 | 0.0008 |
| VASP | r2scan+rvv10 | 600 | Mg1Br2 | 26.528 | 38 | −35.30372 | −0.064 | 0.0058 |
| VASP | r2scan+rvv10 (spin) | 500 | Al10O16 | 9.125 | 8 | −240.58110 |  | 0.3450 |
| VASP | r2scan+rvv10 (spin) | 600 | Al10O16 | 9.067 | 8 | −240.60409 | 0.070 | 0.0062 |
| VASP | r2scan+rvv10 | 500 | Al10O16 | 9.067 | 10 | −240.20854 |  | 0.4591 |
| VASP | r2scan+rvv10 (spin) | 500 | Al10O16 | 9.067 | 10 | −240.61187 |  | 0.0062 |
| VASP | r2scan+rvv10 (spin) | 500 | Al10O16 | 9.067 | 10 | −240.59540 |  | 0.0713 |
| VASP | r2scan+rvv10 (spin) | 500 | Al10O16 | 9.067 | 18 | −240.59589 |  | 0.0715 |
| VASP | r2scan+rvv10 (spin) | 600 | Al10O16 | 9.067 | 24 | −240.60616 | 0.078 | 0.0064 |
| VASP | r2scan+rvv10 (spin) | 500 | Al4O6 | 8.514 | 13 | −95.09788 |  | 0.0292 |
| VASP | r2scan+rvv10 | 600 | Al4O6 | 8.441 | 10 | −95.10422 | 0.030 | 0.0027 |
| VASP | r2scan+rvv10 | 600 | Al4O6 | 8.441 | 32 | −95.10554 | 0.064 | 0.0028 |
| VASP | r2scan+rvv10 (spin) | 500 | Al4O6 | 9.364 | 20 | −94.79500 |  | 0.0631 |
| VASP | r2scan+rvv10 | 600 | Al4O6 | 9.300 | 13 | −94.79479 | 0.026 | 0.0050 |
| VASP | r2scan+rvv10 | 600 | Al4O6 | 9.300 | 69 | −94.79680 | 0.010 | 0.0049 |
| VASP | r2scan+rvv10 (spin) | 500 | Al16O24 | 8.998 | 8 | −379.15759 |  | 0.0680 |
| VASP | r2scan+rvv10 | 600 | Al16O24 | 8.921 | 6 | −379.18509 | −0.019 | 0.0153 |
| VASP | r2scan+rvv10 | 600 | Al16O24 | 8.921 | 18 | −379.18873 | 0.033 | 0.0154 |
| VASP | r2scan+rvv10 (spin) | 500 | Ba2Al4Br16 | 38.235 | 5 | −326.23167 |  | 0.0633 |
| VASP | r2scan+rvv10 | 600 | Ba2Al4Br16 | 34.909 | 4 | −326.41471 | −0.001 | 0.0144 |
| VASP | r2scan+rvv10 | 600 | Ba2Al4Br16 | 34.905 | 4 | −326.41564 | 0.004 | 0.0033 |
| VASP | r2scan+rvv10 | 600 | Ba2Al4Br16 | 34.905 | 11 | −326.41714 | 0.016 | 0.0034 |
| VASP | r2scan+rvv10 (spin) | 500 | Mg1Al10O16 | 9.282 | 5 | −252.91612 |  | 0.0922 |
| VASP | r2scan+rvv10 | 600 | Mg1Al10O16 | 9.218 | 4 | −252.91410 | 0.027 | 0.0212 |
| VASP | r2scan+rvv10 | 600 | Mg1Al10O16 | 9.218 | 16 | −252.91458 | 0.023 | 0.0223 |
